# Phonons of CoSO4 in DFT: CoSn4S2N2O12

Calculated with VASP (r²SCAN+rVV10) and phonopy.

## The displacements

| Run | Atom | Displacement (Å) | Energy above the undisplaced cell (meV) | Restoring force over displacement (eV/Å²) | Electronic steps |
| --- | --- | --- | --- | --- | --- |
| 1 | O 1 | 0.0091 −0.0137 0.0113 | 1.76 | 9.045 | 45 |
| 2 | O 1 | 0.0200 0.0000 0.0000 | 6.09 | 31.648 | 35 |
| 3 | O 33 | 0.0091 −0.0137 0.0113 | 2.22 | 10.751 | 50 |
| 4 | O 33 | 0.0091 −0.0137 −0.0113 | 8.98 | 45.030 | 51 |
| 5 | S 65 | 0.0091 −0.0137 0.0113 | 15.07 | 75.778 | 47 |
| 6 | Co 81 | 0.0091 −0.0137 0.0113 | 2.55 | 12.702 | 45 |
| 7 | Co 81 | 0.0091 −0.0137 −0.0113 | 2.09 | 10.595 | 43 |
| 8 | O 1 | −0.0091 0.0137 −0.0113 | 2.17 | 9.293 | 32 |
| 9 | O 1 | −0.0200 −0.0000 0.0000 | 6.09 | 29.361 | 41 |
| 10 | O 33 | −0.0091 0.0137 −0.0113 | 2.15 | 10.714 | 48 |
| 11 | O 33 | −0.0091 0.0137 0.0113 | 8.25 | 40.919 | 46 |
| 12 | S 65 | −0.0091 0.0137 −0.0113 | 14.84 | 73.976 | 42 |
| 13 | Co 81 | −0.0091 0.0137 −0.0113 | 2.55 | 12.699 | 50 |
| 14 | Co 81 | −0.0091 0.0137 0.0113 | 2.41 | 10.621 | 35 |

## The run that the report quotes

```
DAV:  41    -0.856376114781E+03   -0.14713E-04   -0.74652E-04 25968   0.428E-01    0.425E-02
DAV:  42    -0.856376227368E+03   -0.11259E-03   -0.25875E-04 24352   0.215E-01    0.266E-02
DAV:  43    -0.856376214762E+03    0.12607E-04   -0.16683E-04 21736   0.269E-01    0.260E-02
DAV:  44    -0.856376288045E+03   -0.73283E-04   -0.12146E-04 23160   0.810E-02    0.852E-03
DAV:  45    -0.856376275855E+03    0.12190E-04   -0.53508E-05 18784   0.139E-01    0.116E-02
DAV:  46    -0.856376288207E+03   -0.12352E-04   -0.14952E-05 15944   0.355E-02    0.421E-03
DAV:  47    -0.856376289053E+03   -0.84555E-06   -0.33566E-06 12280   0.388E-02
   1 F= -.85637629E+03 E0= -.85637629E+03  d E =-.252380E-16  mag=    48.0000
```

```
  FREE ENERGIE OF THE ION-ELECTRON SYSTEM (eV)
  ---------------------------------------------------
  free  energy   TOTEN  =      -856.37628905 eV

  energy  without entropy=     -856.37628905  energy(sigma->0) =     -856.37628905
 POSITION                                       TOTAL-FORCE (eV/Angst)
 -----------------------------------------------------------------------------------
      6.54903     -7.53356     -4.83853         0.016360      0.005477     -0.014499
      3.96014     -3.62926      1.61284         0.006377     -0.000321      0.001611
      6.54903     -7.53356      1.61284         0.021711     -0.002654      0.010541
      9.13792    -11.43786      1.61284        -0.005517      0.000903     -0.012251
     14.31570    -11.43786      1.61284         0.012669      0.002067      0.000062
     11.72681     -7.53356     -4.83853         0.009270      0.003489     -0.003440
      9.13792     -3.62926      1.61284         0.002296     -0.004748     -0.002901
     11.72681     -7.53356      1.61284         0.002835     -0.003601      0.000658
      8.98431     -8.08365     -1.61284         0.037280     -0.108159      0.098299
     11.57320    -11.98796     -1.61284        -0.014687      0.000343      0.000148
      8.98431     -8.08365      4.83853        -0.005611      0.000911     -0.002545
      6.39542     -4.17935     -1.61284        -0.001204      0.007031     -0.000095
     11.57320     -4.17935     -1.61284        -0.005409      0.000809     -0.001930
     14.16209     -8.08365     -1.61284        -0.041739     -0.013059     -0.000227
     16.75098    -11.98796     -1.61284         0.012128      0.012694      0.009954
     14.16209     -8.08365      4.83853        -0.006874      0.001684     -0.000524
      6.54903     -8.08365     -1.61284         0.322506     -0.296241      0.101966
      9.13792    -11.98796     -1.61284        -0.009827      0.016506      0.010371
      6.54903     -8.08365      4.83853         0.004520      0.001718     -0.002680
      3.96014     -4.17935     -1.61284        -0.005835      0.012303     -0.002162
      9.13792     -4.17935     -1.61284         0.007792      0.000896     -0.000177
     11.72681     -8.08365     -1.61284        -0.005265      0.000636      0.000256
     14.31570    -11.98796     -1.61284         0.011872     -0.000230      0.000294
     11.72681     -8.08365      4.83853         0.003220      0.003156     -0.001042
      8.98431     -7.53356     -4.83853         0.004100     -0.002765     -0.002028
      6.39542     -3.62926      1.61284        -0.006326     -0.000680      0.001443
      8.98431     -7.53356      1.61284         0.000495     -0.011382     -0.001991
     11.57320    -11.43786      1.61284        -0.016291      0.006668     -0.004402
     16.75098    -11.43786      1.61284         0.011021     -0.005912     -0.007828
     14.16209     -7.53356     -4.83853        -0.011785      0.005143     -0.004765
     11.57320     -3.62926      1.61284        -0.001141     -0.006050     -0.002925
     14.16209     -7.53356      1.61284        -0.002492     -0.002727      0.000582
      7.76667     -5.86917     -3.61078         0.004564      0.008358     -0.004282
     10.35556     -9.77347     -3.61078         0.000312      0.001770      0.003499
      7.76667     -5.86917      2.84060         0.002198      0.000638      0.004991
     10.35556     -9.77347      2.84060        -0.002620     -0.002604     -0.007152
     15.53334     -9.77347      2.84060         0.001851     -0.003294     -0.001038
     12.94445     -5.86917     -3.61078        -0.001930      0.005224     -0.002833
     15.53334     -9.77347     -3.61078        -0.001521     -0.013640     -0.010698
     12.94445     -5.86917      2.84060         0.000162      0.002009      0.004210
      7.76667     -9.74805     -0.38509         0.059429     -0.442349      0.628902
     10.35556    -13.65235     -0.38509        -0.003850      0.005540     -0.002223
      2.58889     -1.93944     -0.38509         0.000129      0.000745     -0.002155
      5.17778     -5.84374     -0.38509        -0.001804      0.015771     -0.001259
     10.35556     -5.84374     -0.38509         0.000036     -0.002373      0.001909
     12.94445     -9.74805     -0.38509        -0.004741     -0.010237      0.010368
     15.53334    -13.65235     -0.38509         0.003935      0.003770     -0.000727
      7.76667     -1.93944     -0.38509        -0.000551      0.001649     -0.000615
      7.76667     -9.74805     -2.84060         0.063205     -0.083054      0.151207
      5.17778     -5.84374      3.61078        -0.004293      0.006933      0.002828
      7.76667     -9.74805      3.61078         0.000407     -0.003147     -0.006467
      5.17778     -5.84374     -2.84060        -0.002597      0.013836      0.001175
     10.35556     -5.84374     -2.84060         0.000134     -0.003470     -0.002201
     12.94445     -9.74805     -2.84060        -0.005180     -0.008985     -0.004769
     10.35556     -5.84374      3.61078         0.004516      0.004745      0.002141
     12.94445     -9.74805      3.61078        -0.000607     -0.000207     -0.003023
     12.94445    -13.67777      0.38509         0.002320      0.008603     -0.011014
      5.17778     -1.96486      0.38509         0.000089      0.001695     -0.000984
      7.76667     -5.86917      0.38509         0.003984     -0.001109      0.006355
     10.35556     -9.77347      0.38509        -0.014635      0.002454     -0.013931
     15.53334     -9.77347      0.38509         0.012372     -0.013535      0.001326
     18.12223    -13.67777      0.38509        -0.000362      0.017055     -0.015623
     10.35556     -1.96486      0.38509        -0.000567      0.001064     -0.007327
     12.94445     -5.86917      0.38509        -0.001261     -0.001075      0.003177
      7.77577     -8.97126     -1.60150        -0.560914      1.011615     -0.998892
     10.35556    -12.86184     -1.61284         0.025283     -0.015601      0.001962
      7.76667     -8.95753      4.83853        -0.000493      0.000911      0.008523
      5.17778     -5.05323     -1.61284         0.002661     -0.029877      0.002236
     10.35556     -5.05323     -1.61284        -0.003483      0.003009      0.001332
     12.94445     -8.95753     -1.61284         0.037550      0.028651     -0.007230
     15.53334    -12.86184     -1.61284        -0.023116     -0.010498      0.001625
     12.94445     -8.95753      4.83853         0.003363     -0.002930      0.003713
      7.76667     -6.65968     -4.83853        -0.020401     -0.013587      0.021929
      5.17778     -2.75538      1.61284         0.000806     -0.004238     -0.002826
      7.76667     -6.65968      1.61284        -0.021907      0.011529     -0.008792
     10.35556    -10.56398      1.61284         0.024117     -0.012110      0.025564
     15.53334    -10.56398      1.61284        -0.022375      0.004697      0.004782
     12.94445     -6.65968     -4.83853         0.002389     -0.016633      0.018734
     10.35556     -2.75538      1.61284         0.000640      0.011753      0.016472
     12.94445     -6.65968      1.61284         0.000446      0.005804     -0.008391
      5.17778     -7.80861      0.00000         0.034827      0.001869     -0.051485
      7.76667    -11.71291      0.00000        -0.003447     -0.097315      0.040717
      0.00000      0.00000      0.00000         0.004053     -0.004426      0.006899
      2.58889     -3.90430      0.00000         0.001162     -0.001406     -0.000041
      7.76667     -3.90430      0.00000        -0.001055     -0.003295     -0.000834
     10.35556     -7.80861      0.00000         0.013333      0.018484     -0.007547
     12.94445    -11.71291      0.00000         0.001984     -0.001340     -0.000092
      5.17778      0.00000      0.00000        -0.002475     -0.002659      0.003598
      5.17778     -7.80861     -3.22569         0.050334     -0.016743      0.042379
      2.58889     -3.90430      3.22569        -0.003231      0.006172     -0.016883
      5.17778     -7.80861      3.22569         0.000424      0.000032     -0.001457
      2.58889     -3.90430     -3.22569         0.000935     -0.005426      0.011469
      7.76667     -3.90430     -3.22569        -0.000955     -0.008674      0.004626
     10.35556     -7.80861     -3.22569        -0.003089     -0.000680     -0.001335
      7.76667     -3.90430      3.22569         0.001892      0.004388     -0.003932
     10.35556     -7.80861      3.22569         0.001171      0.001835      0.001639
 -----------------------------------------------------------------------------------
    total drift:                               -0.000264     -0.000142      0.000204
```

## Frequencies at the wave vectors that the supercell holds, in THz

(0.500, 0.500, 0.000): 2.28 2.84 3.99 4.06 5.15 5.19 5.44 5.70 5.88 6.14 6.32 7.04 7.46 7.87 8.35 8.70 8.71 10.35 13.56 14.30 14.53 15.55 17.28 17.95 18.04 18.14 20.52 20.60 27.48 29.33 29.41 30.05 33.90 34.88 35.60 35.78

(0.250, −0.250, 0.500): 2.75 2.75 2.92 2.92 4.49 4.49 4.61 4.61 5.88 5.88 6.65 6.65 8.06 8.06 8.11 8.11 10.30 10.30 14.06 14.06 14.13 14.13 17.73 17.73 17.92 17.92 20.58 20.58 28.89 28.89 29.23 29.23 33.50 33.50 36.19 36.19

(0.000, 0.500, 0.000): 2.87 3.38 3.80 4.35 4.73 5.43 5.64 5.67 5.77 6.43 6.53 7.40 7.47 7.98 8.63 9.29 9.72 10.14 13.70 13.80 14.89 15.25 17.61 17.79 17.82 18.14 20.06 20.75 28.65 28.83 30.46 31.14 32.79 35.05 35.14 35.42

(0.250, 0.250, 0.500): 3.60 3.60 3.66 3.66 5.25 5.25 5.75 5.75 6.22 6.22 7.41 7.41 7.82 7.82 8.50 8.50 9.74 9.74 13.72 13.72 15.22 15.22 17.72 17.72 17.89 17.89 20.42 20.42 28.51 28.51 31.03 31.03 33.12 33.12 35.81 35.81
